# Molecular dynamics: survival, melting and thermal motion: SrCoCu3O4, polymorph S185

The nominal charges in SrCoCu3O4 are Sr +2, Co +3, Cu +1 and O -2.

Heating polymorph S185 at 20 K/ps and zero pressure in the learned potential (216 atoms, classical nuclei, and no surface, so a crystal superheats); ± is the standard error over runs, or half the step between readings if larger
run   mean order stays under 0.25 (K)  all atoms flow (K)  run ended (K)
1     1680                             1680                1880, flowing
2     1640                             1680                1840, flowing
3     1720                             1760                1920, flowing
mean  1680 ± 23                        1707 ± 27

The melt less the crystal, both at 1200 K; ± is from five blocks of 8 ps in all, doubled for their correlation, and leaves out slower swings of the melt, which may not have settled in so short a run
enthalpy, the heat of melting (meV/atom)  102 ± 6
change of volume (Å³/atom)                0.20 ± 0.13

A slab of the crystal beside its melt, which began as a third of the box, 40 ps at each temperature after 4 ps of settling; the rise is between the run's first and last 6 ps, so it misses what melted sooner and can be small where the slab has gone; ± is from the enthalpy's scatter, allowing for its correlation; only growth shows that a run is below the melting point, since a slab can stand this long above it
T (K)  enthalpy's rise (% of the heat of melting)  slab's atoms still in place, steadiest element (%)  melt on the lattice (%)
960    -8 ± 5                                      100                                                 4 to 6
1080   -1 ± 5                                      98                                                  6 to 3
1200   2 ± 3                                       83                                                  6 to 3
1320   17 ± 5                                      58                                                  1 to 2
1440   37 ± 7                                      17                                                  2 to 4
1570   14 ± 9                                      2                                                   4 to 3

Fixed temperatures, 50 ps each; ± is from five blocks; the enthalpy is from the crystal at rest; order is 1 at rest, and falls to 0 in a liquid but also where whole layers slide or groups turn; moves are over the last 40 ps, after settling; relaxed is the last frame at 0 K against the start
T set (K)  found (K)  enthalpy (meV/atom)  V (Å³/atom)     mean order  elements' order  atoms beyond 2 Å, 6 Å (%)  relaxed (meV/atom)
300        298        77.7 ± 0.9           14.702 ± 0.016  0.89        0.87 to 0.96     0, 0                       -4.1
525        532        134.4 ± 0.7          14.605 ± 0.020  0.83        0.77 to 0.94     0, 0                       -7.6
750        739        193.5 ± 1.7          14.687 ± 0.017  0.79        0.76 to 0.93     0, 0                       -6.3
1000       980        265.8 ± 3.0          14.632 ± 0.032  0.66        0.55 to 0.90     0, 0                       -3.4
1225       1241       350.8 ± 3.4          14.832 ± 0.038  0.70        0.66 to 0.89     0, 0                       3.3

Straight lines through the runs set at 300 and 525 K, against the temperatures found; within that range the frame from 525 K relaxes to 3.5 meV per atom below that from 300 K
volume expansion (10⁻⁶/K)  -28 ± 7
heat capacity (k/atom)     2.81 ± 0.06

Motion with no defects put in: the thermal factor B at 300 K, which is 8π² times an atom's variance along one direction, among those that kept to one site; and the moves from start to end of 40 ps at 1225 K; D is an upper limit where under two atoms went 6 Å
element  B (Å²)       atoms in B  atoms beyond 2 Å  beyond 6 Å  D (cm²/s)
O        1.46 ± 0.09  96          0 of 96           0           not resolved
Co       0.92 ± 0.07  24          0 of 24           0           not resolved
Cu       1.28 ± 0.05  66          0 of 72           0           not resolved
Sr       1.87 ± 0.53  24          0 of 24           0           not resolved

Wall time and hardware
Molecular dynamics (heating, beside the melt, fixed temperatures, with vacancies) in the learned potential, 216 to 648 atoms, 741681 configurations: 3024 s on one NVIDIA H100 shared with up to 1 other run
